# A shear to the peak of the stress for F3-1: Lu9Nb2Tl

Its self-consistent runs, the preliminary ones and those for corrections included. Energies and band edges depend on the program, functional, cutoff and k-points
| Program | Functional | Cutoff (eV) | Cell | Å³/atom | k-points | Energy (eV) | Pressure (GPa) | Largest force (eV/Å) |
| --- | --- | --- | --- | --- | --- | --- | --- | --- |
| Our DFT code | r2scan+rvv10 | 500 | Lu36Nb8Tl4 | 25.777 | 20 | −612991.71268 | −0.001 | 0.0022 |
| Our DFT code | r2scan+rvv10 | 500 | Lu36Nb8Tl4 | 25.777 | 35 | −612991.72547 | 0.004 | 0.0373 |
| Our DFT code | r2scan+rvv10 | 500 | Lu36Nb8Tl4 | 25.777 | 41 | −612991.68884 | 0.027 | 0.0020 |
| Our DFT code | r2scan+rvv10 | 500 | Lu36Nb8Tl4 | 26.034 | 41 | −612991.65812 | −0.480 | 0.0018 |
| Our DFT code | r2scan+rvv10 | 500 | Lu36Nb8Tl4 | 26.034 | 41 | −612991.65783 | −0.520 | 0.0011 |
| Our DFT code | r2scan+rvv10 | 500 | Lu36Nb8Tl4 | 26.034 | 41 | −612991.66260 | −0.490 | 0.0013 |
| Our DFT code | r2scan+rvv10 | 500 | Lu36Nb8Tl4 | 25.790 | 41 | −612991.68910 | −0.001 | 0.0008 |
| Our DFT code | r2scan+rvv10 | 500 | Lu36Nb8Tl4 | 25.830 | 41 | −612991.33680 | −0.044 | 0.0007 |
| Our DFT code | r2scan+rvv10 | 500 | Lu36Nb8Tl4 | 25.808 | 41 | −612991.33677 | 0.001 | 0.0006 |
| Our DFT code | r2scan+rvv10 | 500 | Lu36Nb8Tl4 | 25.833 | 41 | −612990.22312 | 0.034 | 0.0009 |
| Our DFT code | r2scan+rvv10 | 500 | Lu36Nb8Tl4 | 25.849 | 41 | −612990.22454 | 0.004 | 0.0015 |
| Our DFT code | r2scan+rvv10 | 500 | Lu36Nb8Tl4 | 25.889 | 41 | −612988.40488 | 0.039 | 0.0097 |
| Our DFT code | r2scan+rvv10 | 500 | Lu36Nb8Tl4 | 25.908 | 41 | −612988.40104 | 0.002 | 0.0015 |
| Our DFT code | r2scan+rvv10 | 500 | Lu36Nb8Tl4 | 25.958 | 41 | −612985.94279 | 0.106 | 0.0052 |
| Our DFT code | r2scan+rvv10 | 500 | Lu36Nb8Tl4 | 26.006 | 41 | −612985.94858 | 0.005 | 0.0011 |
| Our DFT code | r2scan+rvv10 | 500 | Lu36Nb8Tl4 | 26.088 | 41 | −612983.13468 | 0.173 | 0.0017 |
| Our DFT code | r2scan+rvv10 | 500 | Lu36Nb8Tl4 | 26.171 | 41 | −612983.21705 | 0.000 | 0.0062 |
| Our DFT code | r2scan+rvv10 | 500 | Lu36Nb8Tl4 | 26.212 | 41 | −612983.33497 | −0.092 | 0.0041 |
| Our DFT code | r2scan+rvv10 | 500 | Lu36Nb8Tl4 | 26.247 | 41 | −612983.79667 | −0.129 | 0.0050 |
| Our DFT code | r2scan+rvv10 | 500 | Lu36Nb8Tl4 | 26.236 | 41 | −612984.30227 | 0.009 | 0.0068 |
| Our DFT code | r2scan+rvv10 | 500 | Lu36Nb8Tl4 | 26.181 | 41 | −612984.82508 | 0.083 | 0.0071 |
| Our DFT code | r2scan+rvv10 | 500 | Lu36Nb8Tl4 | 26.079 | 41 | −612985.25479 | 0.027 | 0.0061 |
| Our DFT code | r2scan+rvv10 | 500 | Lu36Nb8Tl4 | 25.873 | 41 | −612985.69854 | 0.148 | 0.0018 |
| Our DFT code | r2scan+rvv10 | 500 | Lu36Nb8Tl4 | 25.621 | 41 | −612985.94580 | 0.544 | 0.0073 |
| Our DFT code | r2scan+rvv10 | 500 | Lu36Nb8Tl4 | 25.481 | 41 | −612986.26252 | 0.958 | 0.0068 |
| Our DFT code | r2scan+rvv10 | 500 | Lu36Nb8Tl4 | 25.436 | 41 | −612986.19550 | 0.926 | 0.0070 |
| Our DFT code | r2scan+rvv10 | 500 | Lu36Nb8Tl4 | 25.849 | 41 | −612986.45013 | 0.086 | 0.0082 |
| Our DFT code | r2scan+rvv10 | 500 | Lu36Nb8Tl4 | 25.837 | 41 | −612986.46240 | 0.113 | 0.0036 |
| Our DFT code | r2scan+rvv10 | 500 | Lu36Nb8Tl4 | 25.959 | 41 | −612987.23906 | −0.013 | 0.0033 |
| Our DFT code | r2scan+rvv10 | 500 | Lu36Nb8Tl4 | 25.954 | 41 | −612987.24409 | −0.001 | 0.0039 |
| Our DFT code | r2scan+rvv10 | 500 | Lu36Nb8Tl4 | 26.049 | 41 | −612984.56775 | 0.073 | 0.0034 |
| Our DFT code | r2scan+rvv10 | 500 | Lu36Nb8Tl4 | 26.087 | 41 | −612984.60082 | 0.001 | 0.0034 |
| Our DFT code | r2scan+rvv10 | 500 | Lu36Nb8Tl4 | 26.102 | 41 | −612984.64207 | −0.030 | 0.0016 |
| Our DFT code | r2scan+rvv10 | 500 | Lu36Nb8Tl4 | 26.101 | 41 | −612984.70680 | −0.019 | 0.0013 |
| Our DFT code | r2scan+rvv10 | 500 | Lu36Nb8Tl4 | 26.142 | 41 | −612984.09061 | −0.020 | 0.0038 |
| Our DFT code | r2scan+rvv10 | 500 | Lu36Nb8Tl4 | 26.133 | 41 | −612984.19739 | 0.008 | 0.0059 |
| Our DFT code | r2scan+rvv10 | 500 | Lu36Nb8Tl4 | 26.117 | 41 | −612984.41277 | 0.071 | 0.0076 |
| Our DFT code | r2scan+rvv10 | 500 | Lu36Nb8Tl4 | 26.056 | 41 | −612984.80453 | 0.289 | 0.0078 |
| Our DFT code | r2scan+rvv10 | 500 | Lu36Nb8Tl4 | 25.948 | 41 | −612985.18228 | 0.525 | 0.0072 |
| Our DFT code | r2scan+rvv10 | 500 | Lu36Nb8Tl4 | 25.791 | 41 | −612985.45963 | 0.640 | 0.0054 |
| Our DFT code | r2scan+rvv10 | 500 | Lu36Nb8Tl4 | 25.626 | 41 | −612985.77702 | 0.677 | 0.0019 |
| Our DFT code | r2scan+rvv10 | 500 | Lu36Nb8Tl4 | 25.413 | 41 | −612985.91590 | 0.972 | 0.0046 |
| Our DFT code | r2scan+rvv10 | 500 | Lu36Nb8Tl4 | 25.626 | 41 | −612986.27552 | 0.644 | 0.0024 |
| Our DFT code | r2scan+rvv10 | 500 | Lu36Nb8Tl4 | 25.720 | 41 | −612986.22623 | 0.321 | 0.0054 |
| Our DFT code | r2scan+rvv10 | 500 | Lu36Nb8Tl4 | 26.015 | 41 | −612986.39259 | −0.223 | 0.0011 |
| Our DFT code | r2scan+rvv10 | 500 | Lu36Nb8Tl4 | 25.903 | 41 | −612986.39850 | 0.009 | 0.0058 |
| Our DFT code | r2scan+rvv10 | 500 | Lu36Nb8Tl4 | 25.894 | 41 | −612986.39785 | 0.023 | 0.0070 |
